# Tests for magnetic moments: CsPoF3

The nominal charges in CsPoF3 are Cs +1, Po +2 and F -1.

Our DFT code, spin-polarised r²SCAN, polymorph S5, seeded moments: parallel (some lines and columns)
Crystal: 40 atoms, lattice volume = 969.442 Å³
Starting moments: Σ|m| = 40 μB on 40 of 40 sites
SCF iter   1: F=-199738.592890 eV  dr2=5.67e2  M=8.000 μB ∫|m|=13.011 μB
SCF iter   2: F=-200101.948461 eV  dr2=1.21e2  M=3.000 μB ∫|m|=7.078 μB
SCF iter  11: F=-200185.432078 eV  dr2=5.88e-3  M=0.000 μB ∫|m|=0.027 μB
SCF iter  20: F=-200185.435443 eV  dr2=4.71e-9  M=0.000 μB ∫|m|=0.000 μB
SCF converged after 20 iterations
Magnetization: 0.0000 μB (216.0000 up, 216.0000 down)
Absolute magnetization: 0.0001 μB (∫|ρ↑−ρ↓|, with the PAW one-centre terms)
E sigma→0 (E₀):  -200185.435443 eV

Our DFT code, spin-polarised r²SCAN, polymorph S5, seeded moments: opposed 1 (some lines and columns)
Crystal: 40 atoms, lattice volume = 969.442 Å³
Starting moments: Σ|m| = 40 μB on 40 of 40 sites
SCF iter   1: F=-199749.528936 eV  dr2=5.56e2  M=2.619 μB ∫|m|=13.324 μB
SCF iter   2: F=-200085.607680 eV  dr2=1.38e2  M=-0.938 μB ∫|m|=7.373 μB
SCF iter  11: F=-200185.435003 eV  dr2=3.62e-4  M=0.000 μB ∫|m|=0.092 μB
SCF iter  20: F=-200185.435443 eV  dr2=5.67e-10  M=0.000 μB ∫|m|=0.000 μB
SCF converged after 20 iterations
Magnetization: 0.0000 μB (216.0000 up, 216.0000 down)
Absolute magnetization: 0.0001 μB (∫|ρ↑−ρ↓|, with the PAW one-centre terms)
E sigma→0 (E₀):  -200185.435443 eV

Our DFT code, spin-polarised r²SCAN, polymorph S5, seeded moments: opposed 2 (some lines and columns)
Crystal: 40 atoms, lattice volume = 969.442 Å³
Starting moments: Σ|m| = 40 μB on 40 of 40 sites
SCF iter   1: F=-199761.164200 eV  dr2=5.44e2  M=5.436 μB ∫|m|=12.686 μB
SCF iter   2: F=-200082.349441 eV  dr2=1.43e2  M=-0.078 μB ∫|m|=7.657 μB
SCF iter  12: F=-200185.427469 eV  dr2=8.92e-3  M=0.000 μB ∫|m|=0.274 μB
SCF iter  22: F=-200185.435443 eV  dr2=2.92e-9  M=0.000 μB ∫|m|=0.000 μB
SCF converged after 22 iterations
Magnetization: 0.0000 μB (216.0000 up, 216.0000 down)
Absolute magnetization: 0.0001 μB (∫|ρ↑−ρ↓|, with the PAW one-centre terms)
E sigma→0 (E₀):  -200185.435443 eV

Our DFT code, spin-polarised r²SCAN, polymorph S58, seeded moments: parallel (some lines and columns)
Crystal: 20 atoms, lattice volume = 449.181 Å³
Starting moments: Σ|m| = 20 μB on 20 of 20 sites
SCF iter   1: F=-99865.942699 eV  dr2=2.82e2  M=4.000 μB ∫|m|=6.451 μB
SCF iter   2: F=-100059.778658 eV  dr2=4.84e1  M=1.009 μB ∫|m|=3.147 μB
SCF iter  11: F=-100092.587821 eV  dr2=2.31e-4  M=0.000 μB ∫|m|=0.041 μB
SCF iter  21: F=-100092.587988 eV  dr2=7.77e-11  M=0.000 μB ∫|m|=0.000 μB
SCF converged after 21 iterations
Magnetization: 0.0000 μB (108.0000 up, 108.0000 down)
Absolute magnetization: 0.0001 μB (∫|ρ↑−ρ↓|, with the PAW one-centre terms)
E sigma→0 (E₀):  -100092.587988 eV

Our DFT code, spin-polarised r²SCAN, polymorph S58, seeded moments: opposed 1 (some lines and columns)
Crystal: 20 atoms, lattice volume = 449.181 Å³
Starting moments: Σ|m| = 20 μB on 20 of 20 sites
SCF iter   1: F=-99864.964003 eV  dr2=2.83e2  M=-2.266 μB ∫|m|=6.706 μB
SCF iter   2: F=-100058.758424 eV  dr2=5.06e1  M=-0.667 μB ∫|m|=3.294 μB
SCF iter  11: F=-100092.587636 eV  dr2=3.23e-4  M=0.000 μB ∫|m|=0.044 μB
SCF iter  20: F=-100092.587988 eV  dr2=3.66e-10  M=0.000 μB ∫|m|=0.000 μB
SCF converged after 20 iterations
Magnetization: 0.0000 μB (108.0000 up, 108.0000 down)
Absolute magnetization: 0.0001 μB (∫|ρ↑−ρ↓|, with the PAW one-centre terms)
E sigma→0 (E₀):  -100092.587988 eV

Our DFT code, spin-polarised r²SCAN, polymorph S58, seeded moments: opposed 2 (some lines and columns)
Crystal: 20 atoms, lattice volume = 449.181 Å³
Starting moments: Σ|m| = 20 μB on 20 of 20 sites
SCF iter   1: F=-99865.746489 eV  dr2=2.82e2  M=-2.996 μB ∫|m|=6.490 μB
SCF iter   2: F=-100059.229785 eV  dr2=5.04e1  M=0.660 μB ∫|m|=3.359 μB
SCF iter  12: F=-100092.587972 eV  dr2=4.20e-5  M=0.000 μB ∫|m|=0.007 μB
SCF iter  22: F=-100092.587988 eV  dr2=3.65e-11  M=0.000 μB ∫|m|=0.000 μB
SCF converged after 22 iterations
Magnetization: 0.0000 μB (108.0000 up, 108.0000 down)
Absolute magnetization: 0.0001 μB (∫|ρ↑−ρ↓|, with the PAW one-centre terms)
E sigma→0 (E₀):  -100092.587988 eV

Our DFT code, spin-polarised r²SCAN, polymorph S1, seeded moments: parallel (some lines and columns)
Crystal: 40 atoms, lattice volume = 979.064 Å³
Starting moments: Σ|m| = 40 μB on 40 of 40 sites
SCF iter   1: F=-199897.590729 eV  dr2=3.84e2  M=4.000 μB ∫|m|=9.971 μB
SCF iter   2: F=-200126.284420 eV  dr2=9.22e1  M=1.074 μB ∫|m|=5.660 μB
SCF iter  12: F=-200185.334947 eV  dr2=1.43e-2  M=0.000 μB ∫|m|=0.279 μB
SCF iter  23: F=-200185.342462 eV  dr2=1.29e-9  M=0.000 μB ∫|m|=0.000 μB
SCF converged after 23 iterations
Magnetization: 0.0000 μB (216.0000 up, 216.0000 down)
Absolute magnetization: 0.0000 μB (∫|ρ↑−ρ↓|, with the PAW one-centre terms)
E sigma→0 (E₀):  -200185.342462 eV

Our DFT code, spin-polarised r²SCAN, polymorph S1, seeded moments: opposed 1 (some lines and columns)
Crystal: 40 atoms, lattice volume = 979.064 Å³
Starting moments: Σ|m| = 40 μB on 40 of 40 sites
SCF iter   1: F=-199880.047506 eV  dr2=4.02e2  M=-0.142 μB ∫|m|=11.007 μB
SCF iter   2: F=-200134.482428 eV  dr2=8.24e1  M=-0.253 μB ∫|m|=6.075 μB
SCF iter  12: F=-200185.334001 eV  dr2=1.46e-2  M=0.000 μB ∫|m|=0.293 μB
SCF iter  23: F=-200185.342462 eV  dr2=2.49e-9  M=0.000 μB ∫|m|=0.000 μB
SCF converged after 23 iterations
Magnetization: 0.0000 μB (216.0000 up, 216.0000 down)
Absolute magnetization: 0.0000 μB (∫|ρ↑−ρ↓|, with the PAW one-centre terms)
E sigma→0 (E₀):  -200185.342462 eV

Our DFT code, spin-polarised r²SCAN, polymorph S1, seeded moments: opposed 2 (some lines and columns)
Crystal: 40 atoms, lattice volume = 979.064 Å³
Starting moments: Σ|m| = 40 μB on 40 of 40 sites
SCF iter   1: F=-199888.527128 eV  dr2=3.93e2  M=-1.459 μB ∫|m|=10.845 μB
SCF iter   2: F=-200126.140924 eV  dr2=9.16e1  M=-0.234 μB ∫|m|=6.297 μB
SCF iter  13: F=-200185.335612 eV  dr2=1.72e-2  M=0.000 μB ∫|m|=0.178 μB
SCF iter  25: F=-200185.342462 eV  dr2=3.88e-10  M=0.000 μB ∫|m|=0.000 μB
SCF converged after 25 iterations
Magnetization: 0.0000 μB (216.0000 up, 216.0000 down)
Absolute magnetization: 0.0000 μB (∫|ρ↑−ρ↓|, with the PAW one-centre terms)
E sigma→0 (E₀):  -200185.342462 eV

Our DFT code, spin-polarised r²SCAN, polymorph S2, seeded moments: parallel (some lines and columns)
Crystal: 40 atoms, lattice volume = 987.856 Å³
Starting moments: Σ|m| = 40 μB on 40 of 40 sites
SCF iter   1: F=-199889.098190 eV  dr2=3.96e2  M=4.000 μB ∫|m|=10.150 μB
SCF iter   2: F=-200163.802364 eV  dr2=4.21e1  M=0.198 μB ∫|m|=4.928 μB
SCF iter  11: F=-200185.768366 eV  dr2=3.13e-4  M=0.000 μB ∫|m|=0.033 μB
SCF iter  20: F=-200185.768524 eV  dr2=8.42e-10  M=0.000 μB ∫|m|=0.000 μB
SCF converged after 20 iterations
Magnetization: 0.0000 μB (216.0000 up, 216.0000 down)
Absolute magnetization: 0.0001 μB (∫|ρ↑−ρ↓|, with the PAW one-centre terms)
E sigma→0 (E₀):  -200185.768524 eV

Our DFT code, spin-polarised r²SCAN, polymorph S2, seeded moments: opposed 1 (some lines and columns)
Crystal: 40 atoms, lattice volume = 987.856 Å³
Starting moments: Σ|m| = 40 μB on 40 of 40 sites
SCF iter   1: F=-199875.166521 eV  dr2=4.09e2  M=1.907 μB ∫|m|=11.008 μB
SCF iter   2: F=-200127.494073 eV  dr2=8.97e1  M=-0.961 μB ∫|m|=6.447 μB
SCF iter  11: F=-200185.768285 eV  dr2=2.79e-4  M=0.000 μB ∫|m|=0.058 μB
SCF iter  20: F=-200185.768524 eV  dr2=4.37e-10  M=0.000 μB ∫|m|=0.000 μB
SCF converged after 20 iterations
Magnetization: 0.0000 μB (216.0000 up, 216.0000 down)
Absolute magnetization: 0.0001 μB (∫|ρ↑−ρ↓|, with the PAW one-centre terms)
E sigma→0 (E₀):  -200185.768524 eV

Our DFT code, spin-polarised r²SCAN, polymorph S2, seeded moments: opposed 2 (some lines and columns)
Crystal: 40 atoms, lattice volume = 987.856 Å³
Starting moments: Σ|m| = 40 μB on 40 of 40 sites
SCF iter   1: F=-199880.008165 eV  dr2=4.04e2  M=2.642 μB ∫|m|=11.160 μB
SCF iter   2: F=-200119.353846 eV  dr2=9.93e1  M=1.307 μB ∫|m|=6.669 μB
SCF iter  11: F=-200185.767956 eV  dr2=1.15e-4  M=0.000 μB ∫|m|=0.119 μB
SCF iter  21: F=-200185.768524 eV  dr2=4.10e-11  M=0.000 μB ∫|m|=0.000 μB
SCF converged after 21 iterations
Magnetization: 0.0000 μB (216.0000 up, 216.0000 down)
Absolute magnetization: 0.0001 μB (∫|ρ↑−ρ↓|, with the PAW one-centre terms)
E sigma→0 (E₀):  -200185.768524 eV

Our DFT code, spin-polarised r²SCAN, polymorph S3, seeded moments: parallel (some lines and columns)
Crystal: 40 atoms, lattice volume = 986.377 Å³
Starting moments: Σ|m| = 40 μB on 40 of 40 sites
SCF iter   1: F=-199891.930509 eV  dr2=3.91e2  M=4.000 μB ∫|m|=10.099 μB
SCF iter   2: F=-200134.547445 eV  dr2=8.03e1  M=1.758 μB ∫|m|=5.995 μB
SCF iter  11: F=-200185.610561 eV  dr2=1.85e-4  M=0.000 μB ∫|m|=0.035 μB
SCF iter  20: F=-200185.610683 eV  dr2=4.76e-10  M=0.000 μB ∫|m|=0.000 μB
SCF converged after 20 iterations
Magnetization: 0.0000 μB (216.0000 up, 216.0000 down)
Absolute magnetization: 0.0000 μB (∫|ρ↑−ρ↓|, with the PAW one-centre terms)
E sigma→0 (E₀):  -200185.610683 eV

Our DFT code, spin-polarised r²SCAN, polymorph S3, seeded moments: opposed 1 (some lines and columns)
Crystal: 40 atoms, lattice volume = 986.377 Å³
Starting moments: Σ|m| = 40 μB on 40 of 40 sites
SCF iter   1: F=-199877.197989 eV  dr2=4.06e2  M=-0.884 μB ∫|m|=11.076 μB
SCF iter   2: F=-200162.345684 eV  dr2=4.34e1  M=0.000 μB ∫|m|=5.499 μB
SCF iter  11: F=-200185.610513 eV  dr2=3.13e-4  M=0.000 μB ∫|m|=0.034 μB
SCF iter  20: F=-200185.610683 eV  dr2=7.27e-10  M=0.000 μB ∫|m|=0.000 μB
SCF converged after 20 iterations
Magnetization: 0.0000 μB (216.0000 up, 216.0000 down)
Absolute magnetization: 0.0000 μB (∫|ρ↑−ρ↓|, with the PAW one-centre terms)
E sigma→0 (E₀):  -200185.610683 eV

Our DFT code, spin-polarised r²SCAN, polymorph S3, seeded moments: opposed 2 (some lines and columns)
Crystal: 40 atoms, lattice volume = 986.377 Å³
Starting moments: Σ|m| = 40 μB on 40 of 40 sites
SCF iter   1: F=-199875.876789 eV  dr2=4.08e2  M=2.560 μB ∫|m|=10.805 μB
SCF iter   2: F=-200139.171259 eV  dr2=7.66e1  M=-0.000 μB ∫|m|=5.931 μB
SCF iter  11: F=-200185.610526 eV  dr2=2.09e-4  M=0.000 μB ∫|m|=0.041 μB
SCF iter  20: F=-200185.610683 eV  dr2=5.52e-10  M=0.000 μB ∫|m|=0.000 μB
SCF converged after 20 iterations
Magnetization: 0.0000 μB (216.0000 up, 216.0000 down)
Absolute magnetization: 0.0000 μB (∫|ρ↑−ρ↓|, with the PAW one-centre terms)
E sigma→0 (E₀):  -200185.610683 eV

Our DFT code, spin-polarised r²SCAN, polymorph S4, seeded moments: parallel (some lines and columns)
Crystal: 40 atoms, lattice volume = 1012.054 Å³
Starting moments: Σ|m| = 40 μB on 40 of 40 sites
SCF iter   1: F=-199898.477454 eV  dr2=3.84e2  M=4.000 μB ∫|m|=10.006 μB
SCF iter   2: F=-200114.784025 eV  dr2=1.04e2  M=2.480 μB ∫|m|=6.441 μB
SCF iter  12: F=-200185.569107 eV  dr2=3.72e-5  M=0.000 μB ∫|m|=0.027 μB
SCF iter  22: F=-200185.569143 eV  dr2=2.57e-11  M=0.000 μB ∫|m|=0.000 μB
SCF converged after 22 iterations
Magnetization: 0.0000 μB (216.0000 up, 216.0000 down)
Absolute magnetization: 0.0001 μB (∫|ρ↑−ρ↓|, with the PAW one-centre terms)
E sigma→0 (E₀):  -200185.569143 eV

Our DFT code, spin-polarised r²SCAN, polymorph S4, seeded moments: opposed 1 (some lines and columns)
Crystal: 40 atoms, lattice volume = 1012.054 Å³
Starting moments: Σ|m| = 40 μB on 40 of 40 sites
SCF iter   1: F=-199888.061806 eV  dr2=3.94e2  M=1.352 μB ∫|m|=10.810 μB
SCF iter   2: F=-200123.844487 eV  dr2=9.46e1  M=-0.864 μB ∫|m|=6.488 μB
SCF iter  11: F=-200185.568666 eV  dr2=1.32e-4  M=0.000 μB ∫|m|=0.107 μB
SCF iter  21: F=-200185.569143 eV  dr2=3.69e-11  M=0.000 μB ∫|m|=0.000 μB
SCF converged after 21 iterations
Magnetization: 0.0000 μB (216.0000 up, 216.0000 down)
Absolute magnetization: 0.0002 μB (∫|ρ↑−ρ↓|, with the PAW one-centre terms)
E sigma→0 (E₀):  -200185.569143 eV

Our DFT code, spin-polarised r²SCAN, polymorph S4, seeded moments: opposed 2 (some lines and columns)
Crystal: 40 atoms, lattice volume = 1012.054 Å³
Starting moments: Σ|m| = 40 μB on 40 of 40 sites
SCF iter   1: F=-199889.794325 eV  dr2=3.92e2  M=-1.543 μB ∫|m|=11.033 μB
SCF iter   2: F=-200125.312271 eV  dr2=9.29e1  M=-1.000 μB ∫|m|=6.539 μB
SCF iter  11: F=-200185.568886 eV  dr2=2.95e-4  M=0.000 μB ∫|m|=0.057 μB
SCF iter  20: F=-200185.569143 eV  dr2=9.75e-10  M=0.000 μB ∫|m|=0.000 μB
SCF converged after 20 iterations
Magnetization: 0.0000 μB (216.0000 up, 216.0000 down)
Absolute magnetization: 0.0001 μB (∫|ρ↑−ρ↓|, with the PAW one-centre terms)
E sigma→0 (E₀):  -200185.569143 eV

Our DFT code, spin-polarised r²SCAN, polymorph S6, seeded moments: parallel (some lines and columns)
Crystal: 40 atoms, lattice volume = 988.896 Å³
Starting moments: Σ|m| = 40 μB on 40 of 40 sites
SCF iter   1: F=-199890.176247 eV  dr2=3.93e2  M=4.000 μB ∫|m|=10.123 μB
SCF iter   2: F=-200134.951445 eV  dr2=7.97e1  M=1.926 μB ∫|m|=5.947 μB
SCF iter  11: F=-200185.599675 eV  dr2=1.02e-4  M=0.000 μB ∫|m|=0.080 μB
SCF iter  21: F=-200185.599943 eV  dr2=3.99e-11  M=0.000 μB ∫|m|=0.000 μB
SCF converged after 21 iterations
Magnetization: 0.0000 μB (216.0000 up, 216.0000 down)
Absolute magnetization: 0.0001 μB (∫|ρ↑−ρ↓|, with the PAW one-centre terms)
E sigma→0 (E₀):  -200185.599943 eV

Our DFT code, spin-polarised r²SCAN, polymorph S6, seeded moments: opposed 1 (some lines and columns)
Crystal: 40 atoms, lattice volume = 988.896 Å³
Starting moments: Σ|m| = 40 μB on 40 of 40 sites
SCF iter   1: F=-199874.762788 eV  dr2=4.09e2  M=-0.000 μB ∫|m|=11.039 μB
SCF iter   2: F=-200143.301652 eV  dr2=7.08e1  M=0.000 μB ∫|m|=5.909 μB
SCF iter  11: F=-200185.599750 eV  dr2=1.99e-4  M=0.000 μB ∫|m|=0.053 μB
SCF iter  20: F=-200185.599943 eV  dr2=5.14e-10  M=0.000 μB ∫|m|=0.000 μB
SCF converged after 20 iterations
Magnetization: 0.0000 μB (216.0000 up, 216.0000 down)
Absolute magnetization: 0.0000 μB (∫|ρ↑−ρ↓|, with the PAW one-centre terms)
E sigma→0 (E₀):  -200185.599943 eV

Our DFT code, spin-polarised r²SCAN, polymorph S6, seeded moments: opposed 2 (some lines and columns)
Crystal: 40 atoms, lattice volume = 988.896 Å³
Starting moments: Σ|m| = 40 μB on 40 of 40 sites
SCF iter   1: F=-199876.829866 eV  dr2=4.06e2  M=1.631 μB ∫|m|=10.638 μB
SCF iter   2: F=-200130.697348 eV  dr2=8.54e1  M=0.501 μB ∫|m|=6.197 μB
SCF iter  11: F=-200185.599474 eV  dr2=1.42e-4  M=0.000 μB ∫|m|=0.103 μB
SCF iter  21: F=-200185.599943 eV  dr2=3.45e-11  M=0.000 μB ∫|m|=0.000 μB
SCF converged after 21 iterations
Magnetization: 0.0000 μB (216.0000 up, 216.0000 down)
Absolute magnetization: 0.0001 μB (∫|ρ↑−ρ↓|, with the PAW one-centre terms)
E sigma→0 (E₀):  -200185.599943 eV

Our DFT code, spin-polarised r²SCAN, polymorph S7, seeded moments: parallel (some lines and columns)
Crystal: 20 atoms, lattice volume = 484.023 Å³
Starting moments: Σ|m| = 20 μB on 20 of 20 sites
SCF iter   1: F=-99839.699175 eV  dr2=3.14e2  M=4.000 μB ∫|m|=6.676 μB
SCF iter   2: F=-100053.325733 eV  dr2=5.71e1  M=1.996 μB ∫|m|=3.930 μB
SCF iter  11: F=-100092.846344 eV  dr2=1.44e-4  M=0.000 μB ∫|m|=0.038 μB
SCF iter  20: F=-100092.846489 eV  dr2=2.15e-10  M=0.000 μB ∫|m|=0.000 μB
SCF converged after 20 iterations
Magnetization: 0.0000 μB (108.0000 up, 108.0000 down)
Absolute magnetization: 0.0000 μB (∫|ρ↑−ρ↓|, with the PAW one-centre terms)
E sigma→0 (E₀):  -100092.846489 eV

Our DFT code, spin-polarised r²SCAN, polymorph S7, seeded moments: opposed 1 (some lines and columns)
Crystal: 20 atoms, lattice volume = 484.023 Å³
Starting moments: Σ|m| = 20 μB on 20 of 20 sites
SCF iter   1: F=-99821.965126 eV  dr2=3.33e2  M=-3.954 μB ∫|m|=7.274 μB
SCF iter   2: F=-100076.876960 eV  dr2=2.86e1  M=0.000 μB ∫|m|=2.950 μB
SCF iter  10: F=-100092.845650 eV  dr2=7.86e-4  M=0.000 μB ∫|m|=0.056 μB
SCF iter  19: F=-100092.846489 eV  dr2=1.88e-9  M=0.000 μB ∫|m|=0.000 μB
SCF converged after 19 iterations
Magnetization: 0.0000 μB (108.0000 up, 108.0000 down)
Absolute magnetization: 0.0000 μB (∫|ρ↑−ρ↓|, with the PAW one-centre terms)
E sigma→0 (E₀):  -100092.846489 eV

Our DFT code, spin-polarised r²SCAN, polymorph S7, seeded moments: opposed 2 (some lines and columns)
Crystal: 20 atoms, lattice volume = 484.023 Å³
Starting moments: Σ|m| = 20 μB on 20 of 20 sites
SCF iter   1: F=-99815.443730 eV  dr2=3.40e2  M=4.000 μB ∫|m|=7.215 μB
SCF iter   2: F=-100076.062147 eV  dr2=2.98e1  M=0.000 μB ∫|m|=2.878 μB
SCF iter  11: F=-100092.846422 eV  dr2=1.82e-4  M=0.000 μB ∫|m|=0.013 μB
SCF iter  20: F=-100092.846489 eV  dr2=4.80e-10  M=0.000 μB ∫|m|=0.000 μB
SCF converged after 20 iterations
Magnetization: 0.0000 μB (108.0000 up, 108.0000 down)
Absolute magnetization: 0.0000 μB (∫|ρ↑−ρ↓|, with the PAW one-centre terms)
E sigma→0 (E₀):  -100092.846489 eV

Our DFT code, spin-polarised r²SCAN, polymorph S8, seeded moments: parallel (some lines and columns)
Crystal: 40 atoms, lattice volume = 983.302 Å³
Starting moments: Σ|m| = 40 μB on 40 of 40 sites
SCF iter   1: F=-199875.293501 eV  dr2=4.08e2  M=4.000 μB ∫|m|=10.258 μB
SCF iter   2: F=-200125.921337 eV  dr2=9.20e1  M=1.838 μB ∫|m|=5.980 μB
SCF iter  11: F=-200185.508396 eV  dr2=4.68e-2  M=0.000 μB ∫|m|=0.174 μB
SCF iter  21: F=-200185.534790 eV  dr2=7.65e-9  M=0.000 μB ∫|m|=0.000 μB
SCF converged after 21 iterations
Magnetization: 0.0000 μB (216.0000 up, 216.0000 down)
Absolute magnetization: 0.0001 μB (∫|ρ↑−ρ↓|, with the PAW one-centre terms)
E sigma→0 (E₀):  -200185.534790 eV

Our DFT code, spin-polarised r²SCAN, polymorph S8, seeded moments: opposed 1 (some lines and columns)
Crystal: 40 atoms, lattice volume = 983.302 Å³
Starting moments: Σ|m| = 40 μB on 40 of 40 sites
SCF iter   1: F=-199867.674914 eV  dr2=4.16e2  M=0.514 μB ∫|m|=11.171 μB
SCF iter   2: F=-200133.219362 eV  dr2=8.36e1  M=0.315 μB ∫|m|=6.197 μB
SCF iter  12: F=-200185.524717 eV  dr2=1.11e-2  M=0.000 μB ∫|m|=0.285 μB
SCF iter  23: F=-200185.534790 eV  dr2=1.62e-9  M=0.000 μB ∫|m|=0.000 μB
SCF converged after 23 iterations
Magnetization: 0.0000 μB (216.0000 up, 216.0000 down)
Absolute magnetization: 0.0001 μB (∫|ρ↑−ρ↓|, with the PAW one-centre terms)
E sigma→0 (E₀):  -200185.534790 eV

Our DFT code, spin-polarised r²SCAN, polymorph S8, seeded moments: opposed 2 (some lines and columns)
Crystal: 40 atoms, lattice volume = 983.302 Å³
Starting moments: Σ|m| = 40 μB on 40 of 40 sites
SCF iter   1: F=-199862.827497 eV  dr2=4.21e2  M=-1.996 μB ∫|m|=11.271 μB
SCF iter   2: F=-200161.890235 eV  dr2=4.34e1  M=0.000 μB ∫|m|=5.501 μB
SCF iter  11: F=-200185.534623 eV  dr2=2.95e-4  M=0.000 μB ∫|m|=0.030 μB
SCF iter  20: F=-200185.534790 eV  dr2=8.69e-10  M=0.000 μB ∫|m|=0.000 μB
SCF converged after 20 iterations
Magnetization: 0.0000 μB (216.0000 up, 216.0000 down)
Absolute magnetization: 0.0000 μB (∫|ρ↑−ρ↓|, with the PAW one-centre terms)
E sigma→0 (E₀):  -200185.534790 eV
